# Local structure and the atoms' vibrations: Na4MnSiPt2Pb4CSeF36, polymorph S80

The nominal charges in Na4MnSiPt2Pb4CSeF36 are Na +1, Mn +4, Si +4, Pt +4, Pb +2, C +4, Se +4 and F -1.

Local structure and the atoms' vibrations of polymorph S80: near contacts, from the learned potential's harmonic phonons
| Pair | Contacts in the primitive cell | Mean length (Å) | Static variance (Å²) | Thermal σ² at 20 K (Å²) | At 300 K | Range of lengths (Å) | Range of σ² at 300 K |
| --- | --- | --- | --- | --- | --- | --- | --- |
| C–F | 4 | 1.315 | 0.0000 | 0.0019 | 0.0019 | 1.307 to 1.322 | 0.0019 to 0.0020 |
| Na–F | 28 | 2.453 | 0.0313 | 0.0102 | 0.0456 | 2.226 to 2.856 | 0.0132 to 0.1560 |
| Si–F | 6 | 1.685 | 0.0003 | 0.0022 | 0.0026 | 1.665 to 1.714 | 0.0023 to 0.0031 |
| Mn–F | 6 | 1.804 | 0.0009 | 0.0020 | 0.0025 | 1.765 to 1.847 | 0.0020 to 0.0030 |
| Se–F from 1.69 Å | 4 | 1.781 | 0.0052 | 0.0021 | 0.0030 | 1.686 to 1.861 | 0.0017 to 0.0045 |
| Se–F from 2.07 Å | 1 | 2.068 | 0.0000 | 0.0046 | 0.0135 | 2.068 to 2.068 | 0.0135 to 0.0135 |
| Pt–F | 12 | 1.932 | 0.0002 | 0.0017 | 0.0020 | 1.899 to 1.963 | 0.0018 to 0.0021 |
| Pb–F | 6 | 2.268 | 0.0009 | 0.0032 | 0.0062 | 2.232 to 2.307 | 0.0050 to 0.0070 |

The atoms' vibrations in S80, where β is the reduced partition function ratio for a nominal isotope one unit heavier than the element's mean mass
| Element | Kinetic energy at 300 K (meV) | Mean force constant (N/m) | 1000 ln β per mass unit at 300 K | At 600 K |
| --- | --- | --- | --- | --- |
| C | 104.62 | 941 | 195.74 | 64.07 |
| F | 48.77 | 170 | 19.32 | 5.27 |
| Na | 40.85 | 39 | 3.35 | 0.85 |
| Si | 64.25 | 677 | 33.88 | 9.61 |
| Mn | 52.82 | 694 | 9.71 | 2.66 |
| Se | 46.74 | 556 | 3.85 | 1.04 |
| Pt | 44.19 | 927 | 1.07 | 0.29 |
| Pb | 39.44 | 111 | 0.12 | 0.03 |

Limits and warnings
The motion is harmonic, so the peaks are symmetric. These values have no error bar of their own.
With the force constants interpolated between the supercell's own wave vectors, S80 has imaginary modes down to 0.14i THz, which are left out of any sum that meets them. At q = (−1/19, 2/19, 2/19) in the conventional cell's reciprocal axes, interpolation gives 0.14i THz, and a supercell that holds that wave vector gives 0.20 THz. So that mode is an artefact of the interpolation.
The potential has no spins, so magnetic order, its heat capacity and its coupling to the lattice are left out.
In S80 53% of the rms force at 300 K isn't harmonic, so its values at that temperature and above are rough.
No separate long-range electric term is added to the phonons, so the splitting of longitudinal from transverse optical modes is missing at Γ and rough near it.
The Na–F shell has no clear end, as the next distance after 2.856 Å is 2.991 Å.

Wall time and hardware
The phonons, the pair distributions and the neutron spectra together, in the learned potential, for S80 (50 atoms in the cell): 86 s on one H100 and 20 CPU cores, both shared with up to five other calculations.
